# Powder patterns and thermal motion: Li5H2NO2, polymorph S30

DFT here is VASP in r²SCAN+rVV10.

The nominal charges in Li5H2NO2 are Li +1, H +1, N -3 and O -2.

Conventional cell of polymorph S30 in DFT, without thermal expansion
| Space group | a (Å) | b | c | α (°) | β | γ |
| --- | --- | --- | --- | --- | --- | --- |
| P1 | 3.288 | 3.294 | 28.824 | 89.9 | 86.7 | 89.5 |

Its highest X-ray peaks from 2θ = 3.1° to 70°, simulated for a wavelength of 1.5406 Å and lines 0.12° wide, each given by the reflection that adds the most at its top, and how far the learned potential's own cell would shift that
| h k l | d (Å) | 2θ (°) | Peak's height (highest = 100) | Shift in 2θ (°) |
| --- | --- | --- | --- | --- |
| 0 0 2 | 14.389 | 6.14 | 88 | −0.04 |
| 1 0 6 | 2.784 | 32.13 | 30 | −0.02 |
| 0 1 −6 | 2.714 | 32.97 | 100 | −0.01 |
| 1 0 −6 | 2.640 | 33.93 | 60 | −0.04 |
| 1 1 13 | 1.640 | 56.03 | 29 | −0.13 |
| −1 1 12 | 1.634 | 56.26 | 30 | −0.11 |

Limits and warnings
Texture, absorption, anomalous scattering and diffuse scattering are left out.
No thermal factors or expansion could be calculated for S30, since too many of its interpolated phonons in the learned potential are imaginary.
Ordinary hydrogen gives neutrons a large incoherent background, and the deuteride's strengths would differ.
